# Carrier masses: Na9CaCu9Hg6Pd2Br36, polymorph S11

The nominal charges in Na9CaCu9Hg6Pd2Br36 are Na +1, Ca +2, Cu +1, Hg +2, Pd +2 and Br -1.

Band edges (VASP, r²SCAN without spin–orbit coupling; interpolated by BoltzTraP2)
| State | Share that it stands for at 300 K | k-points | Valence top (eV) | Conduction bottom (eV) | Gap (eV) | Fit's miss at held-out points (meV) |
| --- | --- | --- | --- | --- | --- | --- |
| S11 | 1.00 | 36 | 1.726 | 1.921 | 0.195 | 0.2 |

Effective masses at 300 K and a net doping of 10¹⁷ per cm³, in mₑ (BoltzTraP2; the conductivity mass is the harmonic mean of three perpendicular axes; k and [u v w], a lattice direction within 8°, refer to the cell that was run, which may be oblique and unlike the conventional one, and directions in round brackets are Cartesian in its frame; ± is the largest change with a tenth of the k-points left out)
| State | Carriers | Edge's character in the run that relaxed the cell | Edge at k | Valleys there, with spin | Band's width (eV) | Conductivity mass | Lightest | Heaviest | Density-of-states mass |
| --- | --- | --- | --- | --- | --- | --- | --- | --- | --- |
| S11 | holes | Cu d 78%, Br p 18% | (0.5, 0.5, 0) | 2 | 0.03 | over 30 | over 30 along [0 1 −1] | over 30 along (0.63, 0.51, 0.58) | flat |
| S11 | electrons | Pd d 48%, Br p 38%, Cu d 10% | (0, 0, 0) | 2 | 0.03 | over 30 | over 30 along [1 0 1] | over 30 along (−0.01, 0.92, 0.39) | flat |

The undoped crystal, with the gap for atoms at rest widened by 1.48 eV, as the dielectric-dependent hybrid of r²SCAN widens it
| State | T (K) | Gap (eV) | N_c (per cm³) | N_v (per cm³) | Carriers of each kind (per cm³) |
| --- | --- | --- | --- | --- | --- |
| S11 | 300 | 1.67 | 8.1×10²⁰ | 7.4×10²⁰ | 6.9×10⁶ |
| S11 | 600 | 1.67 | 9.9×10²⁰ | 9.4×10²⁰ | 9.1×10¹³ |
| S11 | 900 | 1.67 | 1.1×10²¹ | 1.1×10²¹ | 2.3×10¹⁶ |

No mobility from the Boltzmann equation
For holes and electrons: The least direct gap is under 0.5 eV in the r²SCAN+rVV10 run that relaxed the cell, so the lightest mass is probably too small.

Wall time and hardware
VASP, r²SCAN, the density and the bands at 36 k-points, with their fit; 63 atoms; 7048 s on 60 CPUs (Intel Xeon)
BoltzTraP2, four fits of the bands with their transport sums; 63 atoms; 12 s on 4 CPUs (Intel Xeon @ 2.80GHz)
BoltzTraP2, one fit with the sums for the Hall factor; 63 atoms; 7 s on 16 CPUs (Intel Xeon)
